# A search for the whole electrode reaction for S1: CeCr2AgO8

Its self-consistent runs, the preliminary ones and those for corrections included. Energies and band edges depend on the cutoff and k-points, and different programs and functionals share no zero
| Program | Functional | Cutoff (eV) | Cell | Å³/atom | k-points | Energy (eV) | Pressure (GPa) | Largest force (eV/Å) |
| --- | --- | --- | --- | --- | --- | --- | --- | --- |
| VASP | r2scan+rvv10 (spin) | 500 | Ce1O2 | 13.376 | 10 | −53.44395 |  | 0.0000 |
| VASP | r2scan+rvv10 | 600 | Ce1O2 | 13.320 | 8 | −53.45050 | −0.013 | 0.0000 |
| VASP | r2scan+rvv10 | 600 | Ce1O2 | 13.320 | 29 | −53.45073 | −0.040 | 0.0000 |
| VASP | r2scan+rvv10 (spin) | 500 | Cr2O4 | 9.446 | 15 | −69.44684 |  | 0.5802 |
| VASP | r2scan+rvv10 (spin) | 600 | Cr2O4 | 9.347 | 24 | −69.55404 | 0.159 | 0.0104 |
| VASP | r2scan+rvv10 | 500 | Cr2O4 | 9.347 | 36 | −67.06453 |  | 0.4733 |
| VASP | r2scan+rvv10 (spin) | 500 | Cr2O4 | 9.347 | 36 | −69.50842 |  | 0.0402 |
| VASP | r2scan+rvv10 (spin) | 500 | Cr2O4 | 9.347 | 36 | −69.07031 |  | 0.0189 |
| VASP | r2scan+rvv10 (spin) | 500 | Cr4O8 | 9.347 | 27 | −138.33828 |  | 0.5509 |
| VASP | r2scan+rvv10 (spin) | 500 | Cr2O4 | 9.347 | 36 | −69.50250 |  | 0.0164 |
| VASP | r2scan+rvv10 (spin) | 500 | Cr4O8 | 9.347 | 28 | −138.38355 |  | 0.1858 |
| VASP | r2scan+rvv10 (spin) | 500 | Cr4O8 | 9.347 | 20 | −138.32255 |  | 0.5496 |
| VASP | r2scan+rvv10 (spin) | 500 | Cr2O4 | 10.667 | 33 | −68.79815 |  | 0.2760 |
| VASP | r2scan+rvv10 (spin) | 500 | Cr2O4 | 10.667 | 33 | −68.33418 |  | 0.6252 |
| VASP | r2scan+rvv10 (spin) | 500 | Cr4O8 | 10.667 | 18 | −136.88034 |  | 0.5671 |
| VASP | r2scan+rvv10 (spin) | 600 | Cr4O8 | 9.329 | 15 | −138.52762 | 0.012 | 0.0085 |
| VASP | r2scan+rvv10 (spin) | 600 | Cr2O4 | 9.347 | 90 | −69.55144 | 0.165 | 0.0389 |
| VASP | r2scan+rvv10 (spin) | 600 | Cr4O8 | 9.329 | 50 | −138.52613 | 0.019 | 0.0126 |
| VASP | r2scan+rvv10 (spin) | 500 | Cr4Ag4O14 | 14.417 | 14 | −252.02058 |  | 0.5790 |
| VASP | r2scan+rvv10 | 600 | Cr4Ag4O14 | 12.782 | 10 | −252.68098 | −0.018 | 0.0213 |
| VASP | r2scan+rvv10 | 600 | Cr4Ag4O14 | 12.779 | 10 | −252.68091 | −0.023 | 0.0058 |
| VASP | r2scan+rvv10 | 600 | Cr4Ag4O14 | 12.779 | 38 | −252.68168 | −0.033 | 0.0062 |
| VASP | r2scan+rvv10 (spin) | 500 | Cr4Ag4O14 | 14.417 | 26 | −252.01988 |  | 0.5800 |
| VASP | r2scan+rvv10 (spin) | 500 | Cr4Ag4O14 | 14.417 | 26 | −252.01989 |  | 0.5796 |
| VASP | r2scan+rvv10 | 500 | Cr4Ag4O14 | 12.779 | 10 | −252.52367 |  | 0.0121 |
| VASP | r2scan+rvv10 (spin) | 500 | Cr4Ag4O14 | 14.417 | 26 | −252.01989 |  | 0.5792 |
| VASP | r2scan+rvv10 (spin) | 500 | Cr2O4 | 9.441 | 15 | −69.49959 |  | 0.0066 |
| VASP | r2scan+rvv10 (spin) | 600 | Cr2O4 | 9.351 | 24 | −69.55397 | 0.070 | 0.0089 |
| VASP | r2scan+rvv10 | 500 | Cr2O4 | 9.351 | 36 | −67.06224 |  | 0.4784 |
| VASP | r2scan+rvv10 (spin) | 500 | Cr2O4 | 9.351 | 36 | −69.50834 |  | 0.0333 |
| VASP | r2scan+rvv10 (spin) | 500 | Cr2O4 | 9.351 | 36 | −69.07006 |  | 0.0233 |
| VASP | r2scan+rvv10 (spin) | 500 | Cr4O8 | 9.351 | 18 | −138.33702 |  | 0.5544 |
| VASP | r2scan+rvv10 (spin) | 500 | Cr2O4 | 9.351 | 36 | −69.50260 |  | 0.0087 |
| VASP | r2scan+rvv10 (spin) | 500 | Cr4O8 | 9.351 | 28 | −138.38333 |  | 0.1787 |
| VASP | r2scan+rvv10 (spin) | 500 | Cr4O8 | 9.351 | 20 | −138.32241 |  | 0.5362 |
| VASP | r2scan+rvv10 (spin) | 500 | Cr2O4 | 10.671 | 33 | −68.79477 |  | 0.2730 |
| VASP | r2scan+rvv10 (spin) | 500 | Cr2O4 | 10.671 | 33 | −68.33126 |  | 0.6328 |
| VASP | r2scan+rvv10 (spin) | 500 | Cr4O8 | 10.671 | 18 | −136.87305 |  | 0.5643 |
| VASP | r2scan+rvv10 (spin) | 600 | Cr2O4 | 9.351 | 90 | −69.55148 | 0.059 | 0.0321 |
| VASP | r2scan+rvv10 (spin) | 500 | Cr4Ag4O14 | 13.653 | 14 | −252.29345 |  | 0.5054 |
| VASP | r2scan+rvv10 | 600 | Cr4Ag4O14 | 12.775 | 10 | −252.68067 | 0.044 | 0.0233 |
| VASP | r2scan+rvv10 | 600 | Cr4Ag4O14 | 12.775 | 38 | −252.68161 | −0.000 | 0.0224 |
| VASP | r2scan+rvv10 (spin) | 500 | Li2O1 | 7.961 | 16 | −19.90133 |  | 0.0000 |
| VASP | r2scan+rvv10 | 600 | Li2O1 | 7.968 | 10 | −19.90801 | 0.002 | 0.0000 |
| VASP | r2scan+rvv10 | 600 | Li2O1 | 7.968 | 35 | −19.90823 | 0.003 | 0.0000 |
| VASP | r2scan+rvv10 (spin) | 500 | Li1Cr1O2 | 8.765 | 28 | −41.91269 |  | 0.0961 |
| VASP | r2scan+rvv10 (spin) | 600 | Li1Cr1O2 | 8.690 | 16 | −41.92983 | −0.056 | 0.0001 |
| VASP | r2scan+rvv10 | 500 | Li1Cr1O2 | 8.690 | 16 | −39.85148 |  | 0.3866 |
| VASP | r2scan+rvv10 (spin) | 500 | Li1Cr1O2 | 8.690 | 16 | −41.91296 |  | 0.0290 |
| VASP | r2scan+rvv10 (spin) | 500 | Li2Cr2O4 | 8.690 | 31 | −83.92947 |  | 0.2101 |
| VASP | r2scan+rvv10 (spin) | 500 | Li1Cr1O2 | 8.690 | 28 | −41.91355 |  | 0.0294 |
| VASP | r2scan+rvv10 (spin) | 500 | Li2Cr2O4 | 8.690 | 14 | −83.82981 |  | 0.0198 |
| VASP | r2scan+rvv10 (spin) | 500 | Li2Cr2O4 | 8.690 | 20 | −83.92643 |  | 0.2103 |
| VASP | r2scan+rvv10 (spin) | 500 | Li4Cr4O8 | 8.690 | 21 | −167.86086 |  | 0.2120 |
| VASP | r2scan+rvv10 (spin) | 500 | Li1Cr1O2 | 8.690 | 35 | −41.91367 |  | 0.0279 |
| VASP | r2scan+rvv10 (spin) | 600 | Li4Cr4O8 | 8.585 | 13 | −167.98502 | −0.003 | 0.0019 |
| VASP | r2scan+rvv10 (spin) | 500 | Ce7O13 | 14.421 | 6 | −364.91518 |  | 0.0912 |
| VASP | r2scan+rvv10 (spin) | 600 | Ce7O13 | 14.347 | 12 | −364.95923 | 0.076 | 0.0141 |
| VASP | r2scan+rvv10 | 500 | Ce7O13 | 14.347 | 12 | −364.55739 |  | 0.2557 |
| VASP | r2scan+rvv10 (spin) | 500 | Ce7O13 | 14.347 | 12 | −364.91984 |  | 0.0152 |
| VASP | r2scan+rvv10 (spin) | 500 | Ce7O13 | 14.347 | 28 | −364.88560 |  | 0.0391 |
| VASP | r2scan+rvv10 (spin) | 500 | Ce14O26 | 14.347 | 6 | −729.76145 |  | 0.0490 |
| VASP | r2scan+rvv10 (spin) | 600 | Ce7O13 | 14.347 | 32 | −364.95949 | 0.075 | 0.0139 |
| VASP | r2scan+rvv10 (spin) | 500 | Li8Ce1O6 | 9.569 | 10 | −132.74906 |  | 0.0429 |
| VASP | r2scan+rvv10 | 600 | Li8Ce1O6 | 9.589 | 5 | −132.78156 | 0.003 | 0.0076 |
| VASP | r2scan+rvv10 | 600 | Li8Ce1O6 | 9.589 | 30 | −132.78136 | −0.011 | 0.0082 |
| VASP | r2scan+rvv10 (spin) | 500 | Li2Cr2O4 | 8.739 | 28 | −83.81768 |  | 0.1215 |
| VASP | r2scan+rvv10 (spin) | 600 | Li2Cr2O4 | 8.691 | 18 | −83.86046 | −0.053 | 0.0151 |
| VASP | r2scan+rvv10 | 500 | Li2Cr2O4 | 8.691 | 20 | −79.69520 |  | 0.3966 |
| VASP | r2scan+rvv10 (spin) | 500 | Li2Cr2O4 | 8.691 | 20 | −83.82335 |  | 0.0439 |
| VASP | r2scan+rvv10 (spin) | 500 | Li2Cr2O4 | 8.691 | 20 | −83.92482 |  | 0.2230 |
| VASP | r2scan+rvv10 (spin) | 500 | Li4Cr4O8 | 8.691 | 12 | −167.65370 |  | 0.0373 |
| VASP | r2scan+rvv10 (spin) | 500 | Li2Cr2O4 | 8.691 | 22 | −83.82326 |  | 0.0449 |
| VASP | r2scan+rvv10 (spin) | 500 | Li4Cr4O8 | 8.691 | 14 | −167.85178 |  | 0.2135 |
| VASP | r2scan+rvv10 (spin) | 500 | Li4Cr4O8 | 8.691 | 12 | −167.85508 |  | 0.2184 |
| VASP | r2scan+rvv10 (spin) | 500 | Li4Cr4O8 | 8.691 | 14 | −167.86327 |  | 0.2605 |
| VASP | r2scan+rvv10 (spin) | 500 | Li2Cr2O4 | 8.691 | 28 | −83.82438 |  | 0.0428 |
| VASP | r2scan+rvv10 (spin) | 500 | Li4Cr4O8 | 8.691 | 15 | −167.86001 |  | 0.2614 |
| VASP | r2scan+rvv10 (spin) | 500 | Li2Cr2O4 | 8.691 | 25 | −83.82491 |  | 0.0437 |
| VASP | r2scan+rvv10 (spin) | 600 | Li4Cr4O8 | 8.580 | 12 | −168.00404 | −0.014 | 0.0107 |
| VASP | r2scan+rvv10 (spin) | 600 | Li2Cr2O4 | 8.587 | 18 | −83.99211 | −0.021 | 0.0022 |
| VASP | r2scan+rvv10 (spin) | 500 | Ag1 | 17.445 | 20 | −18.79164 |  | 0.0000 |
| VASP | r2scan+rvv10 | 600 | Ag1 | 17.026 | 47 | −18.74984 | −0.030 | 0.0000 |
| VASP | r2scan+rvv10 (spin) | 500 | Ag1 | 17.026 | 84 | −18.74198 |  | 0.0000 |
| VASP | r2scan+rvv10 | 500 | Ag1 | 17.026 | 84 | −18.74198 |  | 0.0000 |
| VASP | r2scan+rvv10 | 600 | Ag1 | 17.026 | 195 | −18.76669 | −0.352 | 0.0000 |
